# Phonons of NaCu5S3 in DFT: Na2Li3In2Cu3Ag2Sn4S2O12

Calculated with VASP (r²SCAN+rVV10) and phonopy.

## The displacements

| Run | Atom | Displacement (Å) | Energy above the undisplaced cell (meV) | Restoring force over displacement (eV/Å²) | Electronic steps |
| --- | --- | --- | --- | --- | --- |
| 1 | Na 1 | 0.0069 −0.0120 −0.0144 | 0.56 | 2.867 | 18 |
| 2 | Na 4 | 0.0069 −0.0120 −0.0144 | 0.57 | 2.704 | 16 |
| 3 | S 7 | 0.0069 −0.0120 −0.0144 | 1.72 | 8.302 | 15 |
| 4 | S 7 | 0.0069 0.0120 −0.0144 | 2.24 | 10.895 | 16 |
| 5 | S 7 | 0.0139 0.0000 0.0144 | 2.35 | 11.290 | 15 |
| 6 | Cu 25 | 0.0069 −0.0120 −0.0144 | 0.77 | 4.112 | 18 |
| 7 | Cu 25 | 0.0139 0.0000 0.0144 | 2.91 | 14.389 | 18 |
| 8 | Cu 28 | 0.0069 −0.0120 −0.0144 | 1.95 | 10.038 | 17 |
| 9 | Cu 28 | 0.0069 0.0120 −0.0144 | 0.49 | 2.281 | 16 |
| 10 | Cu 43 | 0.0069 −0.0120 −0.0144 | 0.74 | 3.491 | 17 |
| 11 | Cu 46 | 0.0069 −0.0120 −0.0144 | 0.75 | 3.592 | 16 |
| 12 | S 7 | −0.0069 0.0120 0.0144 | 1.61 | 7.991 | 15 |
| 13 | S 7 | −0.0069 −0.0120 0.0144 | 2.08 | 10.400 | 15 |
| 14 | S 7 | −0.0139 0.0000 −0.0144 | 2.11 | 10.672 | 16 |
| 15 | Cu 25 | −0.0069 0.0120 0.0144 | 0.94 | 4.114 | 16 |
| 16 | Cu 28 | −0.0069 0.0120 0.0144 | 2.17 | 10.285 | 15 |
| 17 | Cu 43 | −0.0069 0.0120 0.0144 | 0.77 | 3.707 | 16 |
| 18 | Cu 46 | −0.0069 0.0120 0.0144 | 0.75 | 3.600 | 15 |
| 19 | Na 1 | −0.0069 0.0120 0.0144 | 0.56 | 2.487 | 16 |
| 20 | Na 4 | −0.0069 0.0120 0.0144 | 0.57 | 2.710 | 15 |
| 21 | Cu 25 | −0.0139 0.0000 −0.0144 | 2.90 | 14.386 | 16 |
| 22 | Cu 28 | −0.0069 −0.0120 0.0144 | 0.49 | 2.279 | 17 |

## The run that the report quotes

```
DAV:  12    -0.501085908211E+03    0.13835E-04   -0.19944E-05  8880   0.259E-02    0.281E-02
DAV:  13    -0.501085901551E+03    0.66598E-05   -0.24794E-06  4936   0.111E-02    0.196E-02
DAV:  14    -0.501085912406E+03   -0.10854E-04   -0.43112E-06  6056   0.174E-02    0.511E-03
DAV:  15    -0.501085909187E+03    0.32190E-05   -0.26874E-06  4840   0.662E-03    0.474E-03
DAV:  16    -0.501085906624E+03    0.25625E-05   -0.11642E-06  4736   0.472E-03    0.416E-03
DAV:  17    -0.501085908335E+03   -0.17105E-05   -0.41932E-07  4712   0.401E-03    0.213E-03
DAV:  18    -0.501085907308E+03    0.10272E-05   -0.23461E-07  4664   0.324E-03
   1 F= -.50108591E+03 E0= -.50108155E+03  d E =-.872352E-02
```

```
  FREE ENERGIE OF THE ION-ELECTRON SYSTEM (eV)
  ---------------------------------------------------
  free  energy   TOTEN  =      -501.08590731 eV

  energy  without entropy=     -501.07718379  energy(sigma->0) =     -501.08154555
 POSITION                                       TOTAL-FORCE (eV/Angst)
 -----------------------------------------------------------------------------------
      6.80775      0.00000    -12.35549        -0.000291      0.000025     -0.004485
      6.80775      0.00000      1.76507         0.002588     -0.000183     -0.000774
      6.80775     -0.00000     -5.29521         0.002698      0.000198      0.003729
      6.80775      0.00000     -8.82535        -0.000147      0.000071     -0.000024
      6.80775      0.00000      5.29521        -0.000135     -0.000217      0.010933
      6.80775      0.00000     -1.76507         0.001391     -0.000081     -0.010334
      2.18608     -0.00000      0.00000        -0.000979     -0.000571      0.000273
      8.99384     -0.00000     -0.00000         0.078480     -0.024622      0.104424
      8.99384      0.00000     -7.06028        -0.001010     -0.000245      0.000072
      4.49692     -4.00248     -3.53014         0.000106     -0.003124      0.001169
      7.90079      1.89320      3.53014        -0.001031     -0.000615     -0.000314
      7.90079      1.89320     -3.53014        -0.001161     -0.000589     -0.000720
      9.11858     -4.00248      0.00000         0.001477      0.001916      0.001502
      5.71471      1.89320     -0.00000         0.000379     -0.001022     -0.000394
      5.71471      1.89320     -7.06028         0.000615     -0.000955      0.000115
      4.62167      0.00000      3.53014         0.001169     -0.000274     -0.000283
      4.62167      0.00000     -3.53014         0.088477      0.027038      0.116112
     11.42942     -0.00000     -3.53014         0.000695      0.000019     -0.000102
      5.71471     -1.89320     -7.06028        -0.000200      0.001501     -0.000512
      9.11858      4.00248      0.00000         0.000306      0.001587      0.000579
      5.71471     -1.89320     -0.00000         0.000009      0.001247     -0.000142
      7.90079     -1.89320      3.53014        -0.000888      0.000707     -0.000976
      7.90079     -1.89320     -3.53014        -0.000654      0.000990     -0.000427
      4.49692      4.00248     -3.53014        -0.000160      0.000298      0.000190
      3.41776     -0.38242     -5.28081        -0.161426     -0.010108     -0.244112
     10.21163     -0.38242     -5.29521         0.000101     -0.007467      0.000133
      3.40388     -0.38242      1.76507         0.000158     -0.007630      0.000101
      5.43700     -3.13905     -1.76507         0.006914     -0.004043      0.000196
      5.43700     -3.13905     -8.82535         0.007316     -0.004261     -0.000212
      8.84087      2.75663     -1.76507         0.006805     -0.004568      0.000346
      8.84088     -2.75663      1.76507         0.007645      0.004427     -0.000575
      8.84088     -2.75663     -5.29521         0.006472      0.003675     -0.000094
      5.43700      3.13905     -5.29521         0.006777      0.004320     -0.000242
     10.21163      0.38242     -8.82535        -0.000033      0.008286      0.000026
      3.40387      0.38242     -1.76507        -0.001444      0.009492      0.001815
     10.21163      0.38242     -1.76507        -0.001544      0.006892      0.001753
      4.77463     -2.75663     -5.29521        -0.005296      0.002933     -0.000640
      8.17851      3.13905      1.76507        -0.006387      0.003074     -0.000210
      8.17851      3.13905     -5.29521        -0.006651      0.003790     -0.000162
      8.17850     -3.13905     -1.76507        -0.007193     -0.004011      0.000265
      4.77462      2.75663     -1.76507        -0.007272     -0.003634      0.000465
      4.77462      2.75663     -8.82535        -0.006791     -0.003872     -0.000169
      3.40387     -1.96523     -0.36776         0.000270     -0.000038     -0.002457
     10.21162     -1.96523     -0.36776        -0.003310      0.010605      0.007600
      6.80775      3.93046     -0.36776         0.000268     -0.000067     -0.002107
      6.80775     -3.93046     -3.89790        -0.000056      0.000059     -0.001834
      3.40388      1.96523     -3.89790        -0.001728      0.007122     -0.000382
     10.21163      1.96523     -3.89790        -0.000168     -0.000089     -0.001619
      3.40387     -1.96523     -3.16238        -0.003466     -0.011092      0.012285
     10.21162     -1.96523     -3.16238         0.000137      0.000015      0.001709
      6.80775      3.93046     -3.16238         0.000185     -0.000055      0.002007
      6.80775     -3.93046     -6.69252        -0.000203      0.000076      0.001882
      3.40388      1.96523     -6.69252        -0.001773     -0.006902      0.002979
     10.21163      1.96523     -6.69252        -0.000045     -0.000029      0.001642
 -----------------------------------------------------------------------------------
    total drift:                               -0.000010      0.000246      0.000091
```

## Frequencies at the wave vectors that the supercell holds, in THz

(−0.333, −0.333, 0.333): 1.39 1.79 1.80 1.85 1.92 1.95 2.09 2.14 2.16 2.20 2.35 2.46 2.47 2.50 2.53 2.57 2.85 2.99 3.08 3.19 3.31 3.46 3.54 3.57 3.66 3.68 3.90 3.96 4.06 4.30 5.02 5.08 5.37 5.45 5.46 5.98 6.67 6.80 7.04 7.14 7.23 7.26 9.16 9.24 9.63 9.67 9.71 9.90 11.06 11.06 11.10 11.52 11.57 11.59
